# Carrier masses: Li4Fe2SnBr14, polymorph S27

The nominal charges in Li4Fe2SnBr14 are Li +1, Fe +3, Sn +4 and Br -1.

Band edges (VASP, r²SCAN+U without spin–orbit coupling; interpolated by BoltzTraP2)
| State | Share that it stands for at 300 K | k-points | Valence top (eV) | Conduction bottom (eV) | Gap (eV) | Fit's miss at held-out points (meV) |
| --- | --- | --- | --- | --- | --- | --- |
| S27 | 1.00 | 68 | 0.041 | 1.927 | 1.886 | 3.7 |

Spins
U − J is 2.2 eV on Fe d, as fixed by matching HSE06's moment in this compound. The moments were started opposed, as in the lowest of the calculated orders that fit this cell, and the cell ended with 0.0 μB. That state is kept at every temperature.

Effective masses at 300 K and a net doping of 10¹⁷ per cm³, in mₑ (BoltzTraP2; the conductivity mass is the harmonic mean of three perpendicular axes; k and [u v w], a lattice direction within 8°, refer to the cell that was run, which may be oblique and unlike the conventional one, and directions in round brackets are Cartesian in its frame; ± is the largest change with a tenth of the k-points left out)
| State | Carriers | Edge at k | Valleys there, with spin | Band's width (eV) | Conductivity mass | Lightest | Heaviest | Density-of-states mass |
| --- | --- | --- | --- | --- | --- | --- | --- | --- |
| S27 | holes | (0.017, 0.25, −0.194) | 2 (this point's 2 copies count as 1, since barriers of under 15 meV part them) | 0.12 | 9.1 ± 0.6 | 7.9 along (0.95, −0.31, −0.03) | 10 along (0.31, 0.92, 0.24) | 7.5 |
| S27 | electrons | (0.375, −0.25, −0.25), in a valley that is flat to 6 meV as far as (0.5, 0.5, 0.5) | 2 | 0.03 | 24.5 ± 1.0 | 8.5 along [1 0 0] | over 30 along (0.00, 0.96, −0.28) | 14 |

The undoped crystal, with the gap for atoms at rest as these bands have it
| State | T (K) | Gap (eV) | N_c (per cm³) | N_v (per cm³) | Carriers of each kind (per cm³) |
| --- | --- | --- | --- | --- | --- |
| S27 | 300 | 1.89 | 1.4×10²¹ | 5.2×10²⁰ | 1.2×10⁵ |
| S27 | 600 | 1.89 | 2.6×10²¹ | 1.4×10²¹ | 2.3×10¹³ |
| S27 | 900 | 1.89 | 3.7×10²¹ | 2.6×10²¹ | 1.6×10¹⁶ |

No mobility from the Boltzmann equation
For holes and electrons: Moments that heat has disordered would scatter the carriers and change their bands, which this calculation leaves out.

The open shells' filling is the one in which this run settled, from one start. If another filling lies lower, the gap could differ, and the masses by far more than their error bars.

Wall time and hardware
VASP, r²SCAN+U, the density and the bands at 68 k-points, with their fit; 42 atoms; 93 minutes on 60 CPUs
BoltzTraP2, four fits of the bands with their transport sums; 42 atoms; 29 s on 4 CPUs (AMD EPYC)
BoltzTraP2, one fit with the sums for the Hall factor; 42 atoms; 66 s on 16 CPUs (Intel Xeon @ 2.80GHz)
